# A swap for F1-8: Cs3MgZnNiF9

Its self-consistent runs, the preliminary ones and those for corrections included. Energies and band edges depend on the cutoff and k-points, and different programs and functionals share no zero. A gap that is reported also takes in k-points off these meshes
| Program | Functional | Cutoff (eV) | Cell | Å³/atom | k-points | Energy (eV) | Band edges on its mesh (eV) | Pressure (GPa) | Largest force (eV/Å) |
| --- | --- | --- | --- | --- | --- | --- | --- | --- | --- |
| Our DFT code | r2scan+rvv10 (spin) | 500 | Cs6Mg2Zn2Ni2F18 | 15.869 | 11 | −70898.55021 | 5.1601 8.7783 | −0.026 | 0.0607 |
| Our DFT code | r2scan+rvv10 (spin) | 500 | Cs6Mg2Zn2Ni2F18 | 15.866 | 11 | −70898.55177 | 5.1792 8.8012 | −0.001 | 0.0083 |
| Our DFT code | r2scan+rvv10 (spin) | 500 | Cs6Mg2Zn2Ni2F18 | 15.866 | 31 | −70898.55169 | 5.1792 8.8012 | −0.001 | 0.0083 |
| Our DFT code | r2scan+rvv10 (spin) | 500 | Cs18Zn6Mg6Ni6F54 | 15.866 | 3 | −212695.65409 | 5.1787 8.8065 | −0.006 | 0.0113 |
| Our DFT code | r2scan+rvv10 (spin) | 500 | Cs18Mg6Ni6Zn6F54 | 15.866 | 3 | −212695.51332 | 5.1811 8.4100 | −0.014 | 0.0094 |
| Our DFT code | r2scan+rvv10 (spin) | 500 | Cs18Mg6Ni6Zn6F54 | 15.866 | 3 | −212695.51314 | 5.1811 8.4098 | −0.014 | 0.0096 |
| Our DFT code | r2scan+rvv10 (spin) | 500 | Cs18Ni6Mg6Zn6F54 | 15.866 | 3 | −212695.48666 | 5.1696 8.4177 | 0.013 | 0.0123 |
| Our DFT code | r2scan+rvv10 (spin) | 500 | Cs18Ni6Mg6Zn6F54 | 15.866 | 3 | −212695.48641 | 5.1700 8.4175 | 0.013 | 0.0126 |
| Our DFT code | r2scan+rvv10 (spin) | 500 | Cs6Mg2Zn2Ni2F18 | 15.866 | 13 | −70898.55174 | 5.1792 8.8011 | −0.001 | 0.0083 |
| Our DFT code | r2scan+rvv10 (spin) | 500 | Cs6Mg2Zn2Ni2F18 | 15.866 | 31 | −70898.55169 | 5.1792 8.8012 |  |  |
| Our DFT code | r2scan+rvv10 (spin) | 500 | Cs6Mg2Zn2Ni2F18 | 15.866 | 6 | −70898.55141 | 5.1766 8.8114 | −0.001 | 0.0083 |
| Our DFT code | r2scan+rvv10 (spin) | 500 | Cs18Zn6Mg6Ni6F54 | 15.866 | 8 | −212695.65507 | 5.1799 8.7987 | −0.007 | 0.0113 |
| Our DFT code | r2scan+rvv10 (spin) | 500 | Cs18Mg6Ni6Zn6F54 | 15.866 | 6 | −212695.51425 | 5.1817 8.4101 | −0.015 | 0.0095 |
| Our DFT code | r2scan+rvv10 (spin) | 500 | Cs18Mg6Zn6Ni6F54 | 15.866 | 3 | −212695.65435 | 5.1749 8.8092 | −0.007 | 0.0064 |
| Our DFT code | r2scan+rvv10 (spin) | 500 | Ni6Cs18Mg6Zn6F54 | 15.866 | 3 | −212690.58501 | 5.2454 7.0628 | 0.820 | 0.0090 |
| Our DFT code | r2scan+rvv10 (spin) | 500 | Ni6Cs18Mg6Zn6F54 | 15.866 | 3 | −212690.65276 | 5.2458 7.1612 | 0.795 | 0.0652 |
| Our DFT code | r2scan+rvv10 (spin) | 500 | Ni6Cs18Mg6Zn6F54 | 15.866 | 3 | −212690.65455 | 5.2441 7.1469 | 0.802 | 0.0239 |
